# A search under pressure: CsNa5O3

DFT here is VASP in r²SCAN+rVV10.

S1 at 5 GPa, as DFT relaxed it:
P4/nmm (origin choice 1); a 3.784, b 3.784, c 18.155, α 90.0, β 90.0, γ 90.0
Cs 2c 0.000 0.500 0.567
Na 4f 0.000 0.000 0.853
Na 2a 0.000 0.000 0.000
Na 4f 0.000 0.000 0.708
O 2c 0.500 0.000 0.927
O 2c 0.500 0.000 0.636
O 2c 0.000 0.500 0.780
Cs has 4 O at 2.95 Å; Na has 4 O at 2.30–2.31 Å.

VASP's OSZICAR for S1 at 5 GPa, and the stress from its OUTCAR, to which the script adds a correction for the finite basis (the Pulay stress):
       N       E                     dE             d eps       ncg     rms          rms(c)
DAV:   1    -0.144257899032E+03   -0.14426E+03   -0.30417E+00  4144   0.155E+01    0.338E+00
DAV:   2    -0.144223104456E+03    0.34795E-01   -0.52166E-01  4288   0.536E+00    0.276E+00
DAV:   3    -0.144205070143E+03    0.18034E-01   -0.47259E-02  4920   0.188E+00    0.997E-01
DAV:   4    -0.144198505299E+03    0.65648E-02   -0.11165E-02  5088   0.102E+00    0.409E-01
DAV:   5    -0.144198264984E+03    0.24031E-03   -0.43539E-03  4688   0.504E-01    0.238E-01
DAV:   6    -0.144197492662E+03    0.77232E-03   -0.10405E-03  5464   0.671E-01    0.272E-01
DAV:   7    -0.144197232810E+03    0.25985E-03   -0.12382E-03  4784   0.216E-01    0.320E-02
DAV:   8    -0.144197233512E+03   -0.70270E-06   -0.12788E-04  4832   0.642E-02    0.156E-02
DAV:   9    -0.144197235423E+03   -0.19106E-05   -0.10927E-05  3504   0.567E-02
   1 F= -.14419724E+03 E0= -.14419724E+03  d E =-.910947E-12
  in kB      49.52295    49.52295    49.55459     0.00000    -0.00000     0.00000
  external pressure =       49.53 kB  Pullay stress =        0.00 kB

S4 at 5 GPa, as DFT relaxed it:
P-3m1; a 3.781, b 3.781, c 21.664, α 90.0, β 90.0, γ 120.0
Cs 2d 0.333 0.667 0.072
Na 2d 0.667 0.333 0.464
Na 2c 0.000 0.000 0.394
Na 2d 0.333 0.667 0.323
Na 2d 0.667 0.333 0.252
Na 2c 0.000 0.000 0.181
O 2d 0.667 0.333 0.146
O 2d 0.333 0.667 0.429
O 2c 0.000 0.000 0.288
Cs has 3 O at 2.70 Å; Na has 4 O at 2.30–2.32 Å.

VASP's OSZICAR for S4 at 5 GPa, and the stress from its OUTCAR, to which the script adds a correction for the finite basis (the Pulay stress):
       N       E                     dE             d eps       ncg     rms          rms(c)
DAV:   1    -0.144120201169E+03   -0.14412E+03   -0.27528E+00  1704   0.165E+01    0.530E+00
DAV:   2    -0.144090542559E+03    0.29659E-01   -0.64102E-01  1768   0.598E+00    0.387E+00
DAV:   3    -0.144068554967E+03    0.21988E-01   -0.11801E-01  1952   0.363E+00    0.753E-01
DAV:   4    -0.144066814058E+03    0.17409E-02   -0.23358E-02  1968   0.145E+00    0.895E-01
DAV:   5    -0.144067161515E+03   -0.34746E-03   -0.45729E-03  1968   0.404E-01    0.679E-01
DAV:   6    -0.144067156079E+03    0.54361E-05   -0.44040E-03  2192   0.144E+00    0.405E-01
DAV:   7    -0.144065471262E+03    0.16848E-02   -0.20921E-03  2264   0.100E+00    0.514E-01
DAV:   8    -0.144065230742E+03    0.24052E-03   -0.11409E-03  2088   0.345E-01    0.236E-01
DAV:   9    -0.144065211981E+03    0.18761E-04   -0.29559E-04  1856   0.108E-01    0.178E-01
DAV:  10    -0.144065160148E+03    0.51833E-04   -0.27395E-05  1672   0.123E-01    0.601E-02
DAV:  11    -0.144065076053E+03    0.84095E-04   -0.39428E-05  1872   0.127E-01    0.445E-02
DAV:  12    -0.144065082319E+03   -0.62657E-05   -0.27583E-05  1624   0.626E-02    0.418E-02
DAV:  13    -0.144065070441E+03    0.11878E-04   -0.31163E-06  1080   0.390E-02    0.267E-02
DAV:  14    -0.144065077704E+03   -0.72628E-05   -0.14791E-05  1136   0.243E-02    0.267E-03
DAV:  15    -0.144065077975E+03   -0.27092E-06   -0.33123E-06   896   0.154E-02
   1 F= -.14406508E+03 E0= -.14406508E+03  d E =-.590001E-26
  in kB      49.37655    49.37655    49.55089    -0.00000    -0.00000     0.00000
  external pressure =       49.43 kB  Pullay stress =        0.00 kB

S2 at 5 GPa, as DFT relaxed it:
R-3m; a 3.777, b 3.777, c 65.268, α 90.0, β 90.0, γ 120.0
Cs 6c 0.000 0.000 0.691
Na 6c 0.000 0.000 0.845
Na 6c 0.667 0.333 0.869
Na 6c 0.667 0.333 0.939
Na 6c 0.333 0.667 0.892
Na 6c 0.000 0.000 0.916
O 6c 0.667 0.333 0.904
O 6c 0.000 0.000 0.810
O 6c 0.000 0.000 0.951
Cs has 3 O at 2.70 Å; Na has 4 O at 2.30–2.31 Å.

VASP's OSZICAR for S2 at 5 GPa, and the stress from its OUTCAR, to which the script adds a correction for the finite basis (the Pulay stress):
       N       E                     dE             d eps       ncg     rms          rms(c)
DAV:   1    -0.144110794115E+03   -0.14411E+03   -0.27661E+00  3392   0.164E+01    0.522E+00
DAV:   2    -0.144083626669E+03    0.27167E-01   -0.63483E-01  3584   0.594E+00    0.392E+00
DAV:   3    -0.144062590376E+03    0.21036E-01   -0.11603E-01  3944   0.362E+00    0.777E-01
DAV:   4    -0.144061016033E+03    0.15743E-02   -0.23098E-02  3888   0.145E+00    0.924E-01
DAV:   5    -0.144061363591E+03   -0.34756E-03   -0.42590E-03  3728   0.385E-01    0.849E-01
DAV:   6    -0.144061340692E+03    0.22899E-04   -0.28470E-04  4088   0.219E-01    0.824E-01
DAV:   7    -0.144063091100E+03   -0.17504E-02   -0.10555E-02  4256   0.392E+00    0.217E+00
DAV:   8    -0.144059878345E+03    0.32128E-02   -0.43790E-03  3824   0.165E+00    0.738E-01
DAV:   9    -0.144059436425E+03    0.44192E-03   -0.25320E-03  3880   0.395E-01    0.411E-01
DAV:  10    -0.144059431439E+03    0.49859E-05   -0.20759E-04  3800   0.115E-01    0.278E-01
DAV:  11    -0.144059360231E+03    0.71208E-04   -0.17623E-04  4400   0.176E-01    0.146E-02
DAV:  12    -0.144059352224E+03    0.80066E-05   -0.46356E-05  3368   0.777E-02    0.410E-02
DAV:  13    -0.144059354147E+03   -0.19231E-05   -0.85796E-06  2808   0.495E-02
   1 F= -.14405935E+03 E0= -.14405935E+03  d E =-.247944E-23
  in kB      50.16366    50.16366    50.24212    -0.00000     0.00000     0.00000
  external pressure =       50.19 kB  Pullay stress =        0.00 kB

CsNaO at 5 GPa, as DFT relaxed it:
P4/nmm (origin choice 1); a 3.861, b 3.861, c 7.255, α 90.0, β 90.0, γ 90.0
Cs 2c 0.500 0.000 0.661
Na 2a 0.000 0.000 0.000
O 2c 0.000 0.500 0.827
Cs has 5 O at 2.98–3.54 Å; Na has 4 O at 2.30 Å.

VASP's OSZICAR for CsNaO at 5 GPa, and the stress from its OUTCAR, to which the script adds a correction for the finite basis (the Pulay stress):
       N       E                     dE             d eps       ncg     rms          rms(c)
DAV:   1    -0.783283576078E+02   -0.78328E+02   -0.17733E+00  1952   0.906E+00    0.343E+00
DAV:   2    -0.782276210658E+02    0.10074E+00   -0.29925E-01  2088   0.447E+00    0.140E+00
DAV:   3    -0.782093197858E+02    0.18301E-01   -0.32849E-02  1916   0.148E+00    0.844E-01
DAV:   4    -0.782060249610E+02    0.32948E-02   -0.10549E-02  2032   0.626E-01    0.851E-01
DAV:   5    -0.782057230873E+02    0.30187E-03   -0.16208E-03  2064   0.325E-01    0.229E-01
DAV:   6    -0.782050368580E+02    0.68623E-03   -0.14217E-03  1752   0.253E-01    0.243E-01
DAV:   7    -0.782050567713E+02   -0.19913E-04   -0.25944E-04  1984   0.102E-01    0.199E-01
DAV:   8    -0.782050539530E+02    0.28183E-05   -0.86475E-06  2064   0.226E-02    0.159E-01
DAV:   9    -0.782050456079E+02    0.83452E-05   -0.51047E-06  1548   0.180E-02    0.132E-01
DAV:  10    -0.782050570900E+02   -0.11482E-04   -0.12965E-06  1096   0.119E-02    0.999E-02
DAV:  11    -0.782050640273E+02   -0.69372E-05   -0.55063E-07   976   0.977E-03    0.493E-02
DAV:  12    -0.782050706396E+02   -0.66124E-05   -0.28205E-07   948   0.515E-03    0.859E-03
DAV:  13    -0.782050719762E+02   -0.13366E-05   -0.11961E-07   948   0.341E-03
   1 F= -.78205072E+02 E0= -.78205072E+02  d E =-.178237E-19
  in kB      49.78643    49.78643    49.78820     0.00000     0.00000     0.00000
  external pressure =       49.79 kB  Pullay stress =        0.00 kB

Na2O at 5 GPa, as DFT relaxed it:
Fm-3m; a 5.330, b 5.330, c 5.330, α 90.0, β 90.0, γ 90.0
Na 8c 0.250 0.750 0.750
O 4a 0.000 0.000 0.000
Na has 4 O at 2.31 Å.

VASP's OSZICAR for Na2O at 5 GPa, and the stress from its OUTCAR, to which the script adds a correction for the finite basis (the Pulay stress):
       N       E                     dE             d eps       ncg     rms          rms(c)
DAV:   1    -0.165332490337E+02   -0.16533E+02   -0.92609E-01  2528   0.517E+00    0.967E-01
DAV:   2    -0.165063151426E+02    0.26934E-01   -0.18064E-01  2240   0.202E+00    0.414E-01
DAV:   3    -0.165043938837E+02    0.19213E-02   -0.51360E-03  2560   0.581E-01    0.191E-01
DAV:   4    -0.165034980968E+02    0.89579E-03   -0.14572E-03  2352   0.388E-01    0.218E-02
DAV:   5    -0.165034468530E+02    0.51244E-04   -0.12011E-04  2544   0.106E-01    0.127E-02
DAV:   6    -0.165034098483E+02    0.37005E-04   -0.18719E-05  2208   0.336E-02    0.624E-03
DAV:   7    -0.165034107505E+02   -0.90222E-06   -0.13731E-06  2448   0.836E-03    0.537E-04
DAV:   8    -0.165034120346E+02   -0.12841E-05   -0.27800E-08  1664   0.141E-03    0.190E-04
DAV:   9    -0.165034124592E+02   -0.42463E-06   -0.37938E-09  1600   0.526E-04
   1 F= -.16503412E+02 E0= -.16503412E+02  d E =-.147636E-45
  in kB      50.09811    50.09811    50.09811     0.00000    -0.00000     0.00000
  external pressure =       50.10 kB  Pullay stress =        0.00 kB
